# The study of a defect in HSE06 for F1-1: Si3SnGeO9

Its self-consistent runs, the preliminary ones and those for corrections included. Energies and band edges depend on the cutoff and k-points, and different programs and functionals share no zero. A gap that is reported also takes in k-points off these meshes
| Program | Functional | Cutoff (eV) | Cell | Å³/atom | k-points | Energy (eV) | Band edges on its mesh (eV) | Pressure (GPa) | Largest force (eV/Å) |
| --- | --- | --- | --- | --- | --- | --- | --- | --- | --- |
| Our DFT code | r2scan+rvv10 | 500 | Sn4Ge4Si12O36 | 14.119 | 8 | −69521.21253 | 4.3184 7.5387 | −0.338 | 0.1884 |
| Our DFT code | r2scan+rvv10 | 500 | Sn4Ge4Si12O36 | 14.158 | 8 | −69521.22304 | 4.2918 7.5462 | 0.013 | 0.0098 |
| Our DFT code | r2scan+rvv10 | 500 | Sn4Ge4Si12O36 | 14.158 | 29 | −69521.22292 | 4.2901 7.5462 | 0.013 | 0.0099 |
| Our DFT code | r2scan (the frozen core as stored) | 500 | Sn4Ge4Si12O36 | 14.158 | 8 | −69550.19086 | 4.3028 7.6077 | 0.606 | 0.0863 |
| Our DFT code | r2scan (the frozen core as stored) | 500 | Sn4Ge4Si12O36 | 14.158 | 29 | −69550.19074 | 4.3010 7.6077 | 0.606 | 0.0863 |
| Our DFT code | r2scan (the frozen core as stored) | 500 | Sn4Ge4Si12O36 | 14.158 | 29 | −69550.19074 | 4.3010 7.6077 |  |  |
| Our DFT code | hse06 (the frozen core as stored) | 500 | Sn4Ge4Si12O36 | 14.158 | 4 | −69395.18023 | 3.8772 7.9381 |  |  |
| Our DFT code | r2scan (the frozen core as stored) | 500 | Sn4Ge4Si12O36 | 14.158 | 16 | −69550.19080 | 4.3031 7.6077 | 0.606 | 0.0863 |
| VASP | r2scan | 420 | Sn4Ge4Si12O36 | 14.158 | 16 | −614.78420 |  | −0.043 | 0.5990 |
| VASP | r2scan+rvv10 | 420 | Sn4Ge4Si12O36 | 14.158 | 16 | −604.52891 |  | −0.750 | 0.6163 |
| Our DFT code | r2scan | 500 | Sn4Ge4Si12O36 | 14.158 | 8 | −69550.15373 | 4.3079 7.6118 | 0.783 | 0.0466 |
| Our DFT code | r2scan | 500 | Sn4Ge4Si12O36 | 14.158 | 29 | −69550.15361 | 4.3062 7.6118 | 0.783 | 0.0466 |
| Our DFT code | r2scan | 500 | Sn4Ge4Si12O36 | 14.158 | 8 | −69550.15373 | 4.3079 7.6118 |  |  |

Its other runs
| Program | Run | Functional | Cutoff or basis | Atoms | k-mesh | Charge | Energy (eV) | Levels round the gap (eV) |
| --- | --- | --- | --- | --- | --- | --- | --- | --- |
| VASP | supercell | pbesol | 300 eV | 112 | one point |  | −842.95170 | 2.314 2.322 5.045 5.466 |
| VASP | supercell | pbesol | 300 eV | 111 | one point | +2 | −839.31991 | 2.114 2.276 2.286 5.176 |
| VASP | supercell | pbesol | 300 eV | 111 | one point | +2 | −837.35401 | 2.033 2.262 2.270 5.001 |
| VASP | supercell | pbesol | 300 eV | 111 | one point | +2 | −837.27162 | 2.019 2.255 2.256 5.049 |
| VASP | supercell | pbesol | 300 eV | 111 | one point |  | −834.80113 | 2.189 2.304 5.014 5.192 |
| VASP | supercell | pbesol | 300 eV | 111 | one point | +1 | −837.07104 | 2.130 2.161 5.068 5.175; 2.165 2.247 2.256 5.101 |
| VASP | supercell | pbesol | 300 eV | 111 | one point | +1 | −837.08060 | 2.176 2.192 5.112 5.194; 2.193 2.290 2.297 5.145 |
| VASP | supercell | r2scan+rvv10 | 420 eV | 112 | one point |  | −1209.26748 | 2.184 2.186 5.587 5.947 |
| VASP | supercell | r2scan+rvv10 | 420 eV | 111 | one point |  | −1200.05710 | 2.123 2.189 5.290 5.713 |
| VASP | supercell | r2scan+rvv10 | 420 eV | 111 | one point | +1 | −1202.28025 | 2.031 2.139 5.326 5.687; 2.087 2.296 2.304 5.401 |
| VASP | supercell | pbesol | 300 eV | 112 | one point |  | −842.94927 | 2.309 2.343 5.050 5.472 |
| VASP | supercell | hse06 | 420 eV | 111 | one point |  | −995.27420 | 1.769 1.779 5.586 6.089 |
| VASP | supercell | hse06 | 420 eV | 112 | one point |  | −1005.48873 | 1.768 1.769 5.976 6.319 |
